# Local structure and the atoms' vibrations: SrMnAg2I8, polymorph F1

The nominal charges in SrMnAg2I8 are Sr +2, Mn +4, Ag +1 and I -1.

Local structure and the atoms' vibrations of polymorph F1: near contacts, from the learned potential's harmonic phonons
Polymorph F1's values are those of ordering F1-1 (P2_1, 24 atoms) alone. It stands for 100% of the weight at 300 K, which is its own and that of any other orderings that weren't calculated and are assigned to it. It is periodic, so disorder among the sites isn't included.
| Pair | Contacts in the primitive cell | Mean length (Å) | Static variance (Å²) | Thermal σ² at 20 K (Å²) | At 300 K | Range of lengths (Å) | Range of σ² at 300 K |
| --- | --- | --- | --- | --- | --- | --- | --- |
| Mn–I | 12 | 2.921 | 0.0006 | 0.0036 | 0.0145 | 2.872 to 2.946 | 0.0114 to 0.0167 |
| Sr–Ag | 2 | 3.674 | 0.0000 | 0.0056 | 0.0418 | 3.674 to 3.674 | 0.0418 to 0.0418 |
| Sr–I | 14 | 3.341 | 0.0071 | 0.0033 | 0.0158 | 3.286 to 3.538 | 0.0123 to 0.0296 |
| Ag–Ag | 2 | 3.082 | 0.0000 | 0.0063 | 0.0543 | 3.082 to 3.082 | 0.0543 to 0.0543 |
| Ag–I | 16 | 2.830 | 0.0019 | 0.0029 | 0.0138 | 2.753 to 2.895 | 0.0088 to 0.0200 |
| I–I | 2 | 2.736 | 0.0000 | 0.0015 | 0.0039 | 2.736 to 2.736 | 0.0039 to 0.0039 |

The atoms' vibrations in F1, where β is the reduced partition function ratio for a nominal isotope one unit heavier than the element's mean mass
| Element | Kinetic energy at 300 K (meV) | Mean force constant (N/m) | 1000 ln β per mass unit at 300 K | At 600 K |
| --- | --- | --- | --- | --- |
| Mn | 40.00 | 54 | 0.84 | 0.21 |
| Sr | 39.65 | 61 | 0.38 | 0.10 |
| Ag | 39.27 | 43 | 0.18 | 0.04 |
| I | 39.34 | 57 | 0.17 | 0.04 |

Limits and warnings
The motion is harmonic, so the peaks are symmetric. These values have no error bar of their own.
The potential has no spins, so magnetic order, its heat capacity and its coupling to the lattice are left out.
In F1 40% of the rms force at 300 K isn't harmonic, so its values at that temperature and above are rough.
No separate long-range electric term is added to the phonons, so the splitting of longitudinal from transverse optical modes is missing at Γ and rough near it.

Wall time and hardware
The phonons, the pair distributions and the neutron spectra together, in the learned potential, for F1 (24 atoms in the cell): 9 s on one H100 and 20 CPU cores, both shared with up to five other calculations.
